# Thermal conductivity of the lattice: Na2Li2TiSiF12, polymorph S51

The nominal charges in Na2Li2TiSiF12 are Na +1, Li +1, Ti +4, Si +4 and F -1.

Thermal conductivity of the lattice of polymorph S51, from three-phonon and isotope scattering in the learned potential (phono3py, relaxation times, with the terms between branches)
| T (K) | Mean over directions (W/(m K)) | Share from coherence between branches |
| --- | --- | --- |
| 100 | 5.45 | 5% |
| 200 | 2.44 | 22% |
| 300 | 1.90 | 36% |
| 600 | 1.45 | 57% |
| 900 | 1.31 | 68% |

At 300 K, in W/(m K)
| Mean | Error bar | Along a | Along b | Along c | Mean with 30 nm grains |
| --- | --- | --- | --- | --- | --- |
| 1.9 | ±0.9 | 1.49 | 1.52 | 2.67 | 1.50 |

Sources of the error bar of S51, added in quadrature
| Source | Arithmetic | Change (W/(m K)) |
| --- | --- | --- |
| Mesh, carried on to an endless one | (1.897 − 1.599)/(∛(128/54) − 1) | 0.894 |
| Range of the constants | 1.510 − 1.599 | −0.089 |

Diffusivity κ/C and effusivity √(κC) of S51, from the mean conductivity and the harmonic heat capacity
| T (K) | κ (W/(m K)) | C (MJ/(m³ K)) | Diffusivity (mm²/s) | Effusivity (W √s/(m² K)) |
| --- | --- | --- | --- | --- |
| 100 | 5.45 | 1.26 | 4.33 | 2620 |
| 300 | 1.90 | 2.89 | 0.656 | 2340 |
| 600 | 1.45 | 3.43 | 0.424 | 2230 |

The modes of S51 at 300 K, with medians weighted by the heat carried as particles
| Median frequency (THz) | Speed (km/s) | Lifetime (ps) | Mean free path (nm) |
| --- | --- | --- | --- |
| 1.4 | 3.57 | 2.5 | 11 |

Anharmonicity of S51
| T (K) | Width ÷ frequency, capped at 100%, mean by heat capacity | Heat capacity in overdamped modes | Anharmonic share of the rms force |
| --- | --- | --- | --- |
| 100 | 1.6% | 0.0% | 19% |
| 300 | 6.1% | 0.0% | 26% |
| 600 | 11.8% | 0.0% | 41% |

Limits and warnings
The bar is the mean's alone, and covers the mesh and the range of the third-order constants, but those constants weren't tested against DFT for S51. It doesn't cover the harmonic supercell's size, four-phonon scattering, the shift of frequencies with temperature or defects, which may matter more.
In S51 a coarser mesh changes the value at 300 K by −16%, so it isn't converged to better than that.
In S51 a single mode and its images carry 25% of the particle part, which a finer mesh may change.
With the force constants interpolated between the supercell's own wave vectors, S51 has imaginary modes down to 0.96i THz, which are left out of any sum that meets them. At q = (1/2, 0, 0) in the conventional cell's reciprocal axes, interpolation gives 0.96i THz, and a supercell that holds that wave vector gives 1.98 THz. So that mode is an artefact of the interpolation. False softness tends to overstate the atoms' thermal motion, and makes other values that hang on the lowest modes less sure.
In S51 41% of the rms force at 600 K isn't harmonic, so its values at that temperature and above are rough.
For Li in S51 48% of the rms force isn't harmonic at 300 K, so that element's motion is rough from there.
No separate long-range electric term is added to the phonons, so the splitting of longitudinal from transverse optical modes is missing at Γ and rough near it.
The values are for a perfect crystal, and assume that the phase survives at each temperature.

Wall time and hardware
The test of anharmonicity, the third-order constants and phono3py's three runs, in the learned potential, for S51 (36 atoms in the cell): 561 s on one H100 and 20 CPU cores, both shared with up to five other calculations.


The mesh misses the longest sound waves, which its part of the bar doesn't cover. In other structures that left the conductivity
  too low as a rule, most of all when cold. The Lorentzian lines also overstate the terms between branches, by up to 2% of the
  mean at 300 K in a rough test with damped oscillators, and by more when hot.